# More states and competing phases in DFT: KGdAl8O14

DFT here is VASP in r²SCAN+rVV10.

S2, as DFT relaxed it:
P-1; a 4.843, b 8.392, c 13.830, α 72.5, β 79.9, γ 89.9
K 2i 0.123 0.788 0.750
Gd 2i 0.639 0.300 0.751
Al 2i 0.699 0.690 0.618
Al 2i 0.940 0.936 0.117
Al 2i 0.815 0.809 0.381
Al 2i 0.248 0.581 0.505
Al 2i 0.490 0.164 0.007
Al 2i 0.251 0.921 0.495
Al 2i 0.441 0.445 0.119
Al 2i 0.005 0.663 0.004
O 2i 0.094 0.159 0.751
O 2i 0.063 0.715 0.575
O 2i 0.121 0.132 0.074
O 2i 0.627 0.287 0.082
O 2i 0.536 0.879 0.578
O 2i 0.038 0.033 0.583
O 2i 0.596 0.952 0.089
O 2i 0.444 0.789 0.408
O 2i 0.366 0.360 0.912
O 2i 0.846 0.217 0.918
O 2i 0.651 0.581 0.749
O 2i 0.020 0.385 0.585
O 2i 0.542 0.533 0.580
O 2i 0.120 0.457 0.076
K has 9 O at 2.69–3.12 Å; Gd has 8 O at 2.35–2.69 Å; Al has 4 or 6 O at 1.74–1.99 Å.

The relaxation of S2 on the coarser k-mesh, printed by the script:
step   energy/eV  volume/Å³  force/(eV/Å)  pressure/GPa  cycles
   1  -523.28776    525.127        0.0742         0.772      23
   2  -523.29504    527.066        0.0045         0.064      15

VASP's OSZICAR for S2, on the final 5×3×2 k-mesh:
       N       E                     dE             d eps       ncg     rms          rms(c)
DAV:   1     0.463466312759E+04    0.46347E+04   -0.12161E+05 12288   0.184E+03
DAV:   2     0.345454600351E+03   -0.42892E+04   -0.39230E+04 16152   0.847E+02
DAV:   3    -0.557194119834E+03   -0.90265E+03   -0.85645E+03 17608   0.340E+02
DAV:   4    -0.639319502082E+03   -0.82125E+02   -0.80481E+02 19888   0.114E+02
DAV:   5    -0.643603705951E+03   -0.42842E+01   -0.42359E+01 21080   0.297E+01
DAV:   6    -0.643857231366E+03   -0.25353E+00   -0.25231E+00 20848   0.654E+00    0.797E+01
DAV:   7    -0.534035576690E+03    0.10982E+03   -0.43956E+01 18920   0.231E+01    0.531E+01
DAV:   8    -0.525168172023E+03    0.88674E+01   -0.25453E+01 20760   0.234E+01    0.399E+01
DAV:   9    -0.522946374961E+03    0.22218E+01   -0.15216E+01 20448   0.299E+01    0.597E+01
DAV:  10    -0.523633824959E+03   -0.68745E+00   -0.25265E+00 18768   0.799E+00    0.110E+02
DAV:  11    -0.523264363184E+03    0.36946E+00   -0.20455E+00 20688   0.102E+01    0.817E+01
DAV:  12    -0.523378229379E+03   -0.11387E+00   -0.12929E+00 19224   0.577E+00    0.491E+01
DAV:  13    -0.523386287774E+03   -0.80584E-02   -0.38690E-01 18664   0.337E+00    0.483E+01
DAV:  14    -0.523337837359E+03    0.48450E-01   -0.96374E-02 23240   0.176E+00    0.445E+01
DAV:  15    -0.523326585876E+03    0.11251E-01   -0.37258E-02 20464   0.109E+00    0.341E+01
DAV:  16    -0.523306849867E+03    0.19736E-01   -0.32868E-02 20992   0.153E+00    0.228E+01
DAV:  17    -0.523301809686E+03    0.50402E-02   -0.23874E-02 20016   0.117E+00    0.879E+00
DAV:  18    -0.523300441685E+03    0.13680E-02   -0.12029E-02 21800   0.669E-01    0.214E+00
DAV:  19    -0.523300424449E+03    0.17236E-04   -0.15714E-03 20144   0.181E-01    0.174E+00
DAV:  20    -0.523300397689E+03    0.26760E-04   -0.58496E-04 21648   0.117E-01    0.856E-01
DAV:  21    -0.523300416436E+03   -0.18747E-04   -0.11745E-04 16824   0.665E-02    0.255E-01
DAV:  22    -0.523300418806E+03   -0.23706E-05   -0.30927E-05 10056   0.379E-02
   1 F= -.52330042E+03 E0= -.52330042E+03  d E =-.266682E-44  mag=    14.0000

S3, as DFT relaxed it:
P-1; a 4.841, b 8.387, c 13.818, α 72.6, β 80.2, γ 90.0
K 2i 0.620 0.788 0.250
Gd 2i 0.118 0.302 0.250
Al 2i 0.189 0.691 0.118
Al 2i 0.438 0.935 0.617
Al 2i 0.305 0.808 0.882
Al 2i 0.748 0.581 0.006
Al 2i 0.990 0.163 0.507
Al 2i 0.754 0.920 0.995
Al 2i 0.946 0.446 0.618
Al 2i 0.506 0.664 0.504
O 2i 0.636 0.166 0.251
O 2i 0.379 0.532 0.080
O 2i 0.620 0.130 0.576
O 2i 0.129 0.287 0.582
O 2i 0.881 0.034 0.083
O 2i 0.353 0.212 0.089
O 2i 0.097 0.953 0.587
O 2i 0.864 0.714 0.077
O 2i 0.862 0.358 0.414
O 2i 0.345 0.217 0.417
O 2i 0.387 0.880 0.078
O 2i 0.123 0.581 0.249
O 2i 0.897 0.385 0.085
O 2i 0.622 0.457 0.577
K has 9 O at 2.71–3.18 Å; Gd has 9 O at 2.34–2.75 Å; Al has 4 or 6 O at 1.74–1.96 Å.

The relaxation of S3 on the coarser k-mesh, printed by the script:
step   energy/eV  volume/Å³  force/(eV/Å)  pressure/GPa  cycles
   1  -523.23504    524.926        0.1133         0.717      22
   2  -523.24255    526.725        0.0113         0.108      15

VASP's OSZICAR for S3, on the final 5×3×2 k-mesh:
       N       E                     dE             d eps       ncg     rms          rms(c)
DAV:   1     0.462814517006E+04    0.46281E+04   -0.12177E+05 12288   0.184E+03
DAV:   2     0.341567677343E+03   -0.42866E+04   -0.39212E+04 16152   0.848E+02
DAV:   3    -0.557974582816E+03   -0.89954E+03   -0.85450E+03 17616   0.339E+02
DAV:   4    -0.639226923586E+03   -0.81252E+02   -0.79587E+02 19832   0.113E+02
DAV:   5    -0.643510869234E+03   -0.42839E+01   -0.42354E+01 21104   0.297E+01
DAV:   6    -0.643765792170E+03   -0.25492E+00   -0.25368E+00 20704   0.656E+00    0.796E+01
DAV:   7    -0.534037687399E+03    0.10973E+03   -0.43877E+01 18840   0.230E+01    0.529E+01
DAV:   8    -0.525156692282E+03    0.88810E+01   -0.25251E+01 20808   0.232E+01    0.391E+01
DAV:   9    -0.522891734574E+03    0.22650E+01   -0.15418E+01 20400   0.302E+01    0.591E+01
DAV:  10    -0.523567167891E+03   -0.67543E+00   -0.25208E+00 18784   0.799E+00    0.108E+02
DAV:  11    -0.523213657769E+03    0.35351E+00   -0.17334E+00 20752   0.936E+00    0.836E+01
DAV:  12    -0.523316924136E+03   -0.10327E+00   -0.12459E+00 19664   0.578E+00    0.514E+01
DAV:  13    -0.523334252578E+03   -0.17328E-01   -0.40762E-01 18336   0.339E+00    0.503E+01
DAV:  14    -0.523285843387E+03    0.48409E-01   -0.92144E-02 23120   0.176E+00    0.460E+01
DAV:  15    -0.523276332037E+03    0.95113E-02   -0.33749E-02 20752   0.100E+00    0.362E+01
DAV:  16    -0.523255061681E+03    0.21270E-01   -0.34749E-02 21096   0.157E+00    0.251E+01
DAV:  17    -0.523250850554E+03    0.42111E-02   -0.20918E-02 19912   0.103E+00    0.118E+01
DAV:  18    -0.523248542460E+03    0.23081E-02   -0.12248E-02 21584   0.778E-01    0.336E+00
DAV:  19    -0.523248544508E+03   -0.20477E-05   -0.26535E-03 20600   0.224E-01    0.214E+00
DAV:  20    -0.523248506594E+03    0.37913E-04   -0.60375E-04 21736   0.140E-01    0.847E-01
DAV:  21    -0.523248529324E+03   -0.22730E-04   -0.21338E-04 20376   0.602E-02    0.439E-01
DAV:  22    -0.523248531954E+03   -0.26299E-05   -0.18565E-05  9800   0.362E-02
   1 F= -.52324853E+03 E0= -.52324853E+03  d E =-.150569E-25  mag=    14.0000

S4, as DFT relaxed it:
Cm; a 9.698, b 25.909, c 4.850, α 90.0, β 120.0, γ 90.0
K 4b 0.500 0.750 0.999
Gd 2a 0.666 0.000 0.649
Gd 2a 0.167 0.000 0.681
Al 4b 0.333 0.933 0.332
Al 4b 0.333 0.683 0.333
Al 4b 0.333 0.816 0.332
Al 4b 0.333 0.567 0.334
Al 4b 0.499 0.882 0.998
Al 4b 0.166 0.623 0.665
Al 4b 0.167 0.876 0.667
Al 4b 0.500 0.618 0.000
O 2a 0.833 0.000 0.360
O 4b 0.333 0.750 0.333
O 4b 0.328 0.923 0.965
O 4b 0.163 0.657 0.998
O 4b 0.001 0.658 0.327
O 4b 0.156 0.925 0.345
O 4b 0.018 0.924 0.690
O 4b 0.336 0.657 0.673
O 4b 0.336 0.842 0.672
O 4b 0.016 0.576 0.688
O 4b 0.154 0.576 0.341
O 4b 0.000 0.843 0.326
O 4b 0.163 0.842 0.999
O 4b 0.328 0.575 0.966
O 2a 0.333 0.000 0.310
K has 9 O at 2.80–2.89 Å; Gd has 8 O at 2.45–2.80 Å; Al has 4 or 6 O at 1.72–1.98 Å.

The relaxation of S4 on the coarser k-mesh, printed by the script:
step   energy/eV  volume/Å³  force/(eV/Å)  pressure/GPa  cycles
   1  -523.18025    525.891        0.1307         0.776      26
   2  -523.19002    527.742        0.0159         0.029      17

VASP's OSZICAR for S4, on the final 5×3×2 k-mesh:
       N       E                     dE             d eps       ncg     rms          rms(c)
DAV:   1     0.466675822641E+04    0.46668E+04   -0.12138E+05 12288   0.183E+03
DAV:   2     0.345869127616E+03   -0.43209E+04   -0.39443E+04 16256   0.848E+02
DAV:   3    -0.560333242226E+03   -0.90620E+03   -0.86050E+03 17832   0.340E+02
DAV:   4    -0.641188943785E+03   -0.80856E+02   -0.79072E+02 19736   0.114E+02
DAV:   5    -0.645546797928E+03   -0.43579E+01   -0.42846E+01 20856   0.298E+01
DAV:   6    -0.645849236767E+03   -0.30244E+00   -0.30000E+00 20864   0.683E+00    0.794E+01
DAV:   7    -0.532207796340E+03    0.11364E+03   -0.64326E+01 18696   0.290E+01    0.637E+01
DAV:   8    -0.527143920513E+03    0.50639E+01   -0.16888E+01 20952   0.234E+01    0.845E+01
DAV:   9    -0.528700298643E+03   -0.15564E+01   -0.14702E+00 19568   0.538E+00    0.107E+02
DAV:  10    -0.522913515151E+03    0.57868E+01   -0.30797E+01 20008   0.326E+01    0.562E+01
DAV:  11    -0.523473751024E+03   -0.56024E+00   -0.40688E+00 18952   0.716E+00    0.715E+01
DAV:  12    -0.523363271410E+03    0.11048E+00   -0.48350E-01 19072   0.418E+00    0.510E+01
DAV:  13    -0.523245250209E+03    0.11802E+00   -0.47329E-01 19232   0.376E+00    0.321E+01
DAV:  14    -0.523225400301E+03    0.19850E-01   -0.13220E-01 22048   0.171E+00    0.257E+01
DAV:  15    -0.523203223803E+03    0.22176E-01   -0.35546E-02 17152   0.106E+00    0.109E+01
DAV:  16    -0.523192575448E+03    0.10648E-01   -0.57237E-02 18896   0.124E+00    0.253E+00
DAV:  17    -0.523194327274E+03   -0.17518E-02   -0.30845E-02 20408   0.609E-01    0.202E+00
DAV:  18    -0.523195281426E+03   -0.95415E-03   -0.47524E-03 23328   0.264E-01    0.720E-01
DAV:  19    -0.523195469917E+03   -0.18849E-03   -0.97741E-04 20952   0.115E-01    0.281E-01
DAV:  20    -0.523195305843E+03    0.16407E-03   -0.36415E-04 19496   0.133E-01    0.372E-01
DAV:  21    -0.523195324793E+03   -0.18950E-04   -0.35785E-04 21696   0.750E-02    0.692E-02
DAV:  22    -0.523195258795E+03    0.65997E-04   -0.53896E-05 13840   0.739E-02    0.246E-01
DAV:  23    -0.523195252189E+03    0.66058E-05   -0.87650E-05 15192   0.501E-02
   1 F= -.52319525E+03 E0= -.52319525E+03  d E =-.359685E-13  mag=    13.9999

S5, as DFT relaxed it:
P-6; a 4.849, b 4.849, c 12.955, α 90.0, β 90.0, γ 120.0
K 1b 0.000 0.000 0.500
Gd 1e 0.667 0.333 0.000
Al 2h 0.333 0.667 0.867
Al 2h 0.333 0.667 0.367
Al 2g 0.000 0.000 0.764
Al 2i 0.667 0.333 0.247
O 1c 0.333 0.667 0.000
O 1d 0.333 0.667 0.500
O 6l 0.344 0.310 0.848
O 6l 0.673 0.673 0.315
K has 9 O at 2.80–2.88 Å; Gd has 9 O at 2.48–2.80 Å; Al has 4 or 6 O at 1.72–1.95 Å.

The relaxation of S5 on the coarser k-mesh, printed by the script:
step   energy/eV  volume/Å³  force/(eV/Å)  pressure/GPa  cycles
   1  -261.58598    262.823        0.1309         0.759      23
   2     -261.59    263.754        0.0107         -0.04      17

VASP's OSZICAR for S5, on the final 6×6×2 k-mesh:
       N       E                     dE             d eps       ncg     rms          rms(c)
DAV:   1     0.218457362171E+04    0.21846E+04   -0.62138E+04  6400   0.175E+03
DAV:   2     0.116403818675E+03   -0.20682E+04   -0.18604E+04  8728   0.794E+02
DAV:   3    -0.290741665000E+03   -0.40715E+03   -0.38886E+03  9264   0.313E+02
DAV:   4    -0.321511750510E+03   -0.30770E+02   -0.30117E+02 10328   0.981E+01
DAV:   5    -0.322869554099E+03   -0.13578E+01   -0.13416E+01 10680   0.233E+01
DAV:   6    -0.322952216139E+03   -0.82662E-01   -0.82372E-01 11824   0.490E+00    0.561E+01
DAV:   7    -0.265797325160E+03    0.57155E+02   -0.53876E+01  9576   0.295E+01    0.476E+01
DAV:   8    -0.263752871468E+03    0.20445E+01   -0.73975E+00 10984   0.180E+01    0.703E+01
DAV:   9    -0.264510304417E+03   -0.75743E+00   -0.48476E-01 10128   0.367E+00    0.853E+01
DAV:  10    -0.261444476853E+03    0.30658E+01   -0.16540E+01 10464   0.265E+01    0.330E+01
DAV:  11    -0.261685410304E+03   -0.24093E+00   -0.15910E+00  9488   0.650E+00    0.395E+01
DAV:  12    -0.261639481922E+03    0.45928E-01   -0.20458E-01 10392   0.381E+00    0.258E+01
DAV:  13    -0.261632139574E+03    0.73423E-02   -0.81725E-02 10912   0.171E+00    0.200E+01
DAV:  14    -0.261612788882E+03    0.19351E-01   -0.23921E-02  9568   0.142E+00    0.114E+01
DAV:  15    -0.261599227510E+03    0.13561E-01   -0.54111E-02 10200   0.157E+00    0.546E+00
DAV:  16    -0.261597350215E+03    0.18773E-02   -0.12472E-02 12160   0.661E-01    0.387E+00
DAV:  17    -0.261595813759E+03    0.15365E-02   -0.17795E-03  9504   0.393E-01    0.128E+00
DAV:  18    -0.261595988904E+03   -0.17515E-03   -0.29547E-03 10512   0.294E-01    0.842E-01
DAV:  19    -0.261595599852E+03    0.38905E-03   -0.98020E-04 10000   0.183E-01    0.136E-01
DAV:  20    -0.261595405335E+03    0.19452E-03   -0.42529E-04  9376   0.183E-01    0.383E-01
DAV:  21    -0.261595407832E+03   -0.24974E-05   -0.38066E-04 11224   0.102E-01    0.336E-01
DAV:  22    -0.261595411929E+03   -0.40968E-05   -0.52213E-05  9800   0.513E-02
   1 F= -.26159541E+03 E0= -.26159541E+03  d E =-.346439E-36  mag=     6.9999

S6, as DFT relaxed it:
P21/m; a 4.838, b 12.978, c 8.400, α 90.0, β 90.0, γ 90.0
K 2e 0.245 0.750 0.412
Gd 2e 0.731 0.750 0.924
Al 4f 0.742 0.618 0.249
Al 4f 0.743 0.382 0.251
Al 4f 0.250 0.505 0.084
Al 4f 0.251 0.495 0.418
O 2e 0.725 0.750 0.206
O 4f 0.925 0.578 0.417
O 4f 0.601 0.074 0.748
O 4f 0.579 0.082 0.427
O 4f 0.562 0.415 0.072
O 4f 0.899 0.907 0.757
O 4f 0.918 0.920 0.073
O 2e 0.294 0.750 0.782
K has 9 O at 2.70–3.12 Å; Gd has 8 O at 2.37–2.69 Å; Al has 4 or 6 O at 1.74–1.99 Å.

The relaxation of S6 on the coarser k-mesh, printed by the script:
step   energy/eV  volume/Å³  force/(eV/Å)  pressure/GPa  cycles
   1  -523.19562    525.443        0.0767         0.782      22
   2  -523.20208    527.417        0.0079         0.134      15

VASP's OSZICAR for S6, on the final 5×3×2 k-mesh:
       N       E                     dE             d eps       ncg     rms          rms(c)
DAV:   1     0.462156016264E+04    0.46216E+04   -0.12167E+05 12288   0.184E+03
DAV:   2     0.336091581899E+03   -0.42855E+04   -0.39174E+04 16168   0.847E+02
DAV:   3    -0.558741284003E+03   -0.89483E+03   -0.85012E+03 17560   0.339E+02
DAV:   4    -0.639489832037E+03   -0.80749E+02   -0.79111E+02 19920   0.113E+02
DAV:   5    -0.643720802111E+03   -0.42310E+01   -0.41824E+01 21056   0.293E+01
DAV:   6    -0.643971481820E+03   -0.25068E+00   -0.24950E+00 20912   0.646E+00    0.798E+01
DAV:   7    -0.534042777071E+03    0.10993E+03   -0.43992E+01 18920   0.231E+01    0.531E+01
DAV:   8    -0.525118647770E+03    0.89241E+01   -0.25625E+01 20760   0.234E+01    0.407E+01
DAV:   9    -0.522903822999E+03    0.22148E+01   -0.14472E+01 20448   0.286E+01    0.599E+01
DAV:  10    -0.523619524939E+03   -0.71570E+00   -0.24514E+00 18896   0.789E+00    0.110E+02
DAV:  11    -0.523182185663E+03    0.43734E+00   -0.24796E+00 20728   0.116E+01    0.783E+01
DAV:  12    -0.523289062270E+03   -0.10688E+00   -0.13464E+00 19232   0.575E+00    0.462E+01
DAV:  13    -0.523292942769E+03   -0.38805E-02   -0.38169E-01 18848   0.335E+00    0.453E+01
DAV:  14    -0.523243581382E+03    0.49361E-01   -0.10481E-01 23080   0.183E+00    0.407E+01
DAV:  15    -0.523229297633E+03    0.14284E-01   -0.45482E-02 20704   0.127E+00    0.295E+01
DAV:  16    -0.523215249183E+03    0.14048E-01   -0.23177E-02 22048   0.133E+00    0.192E+01
DAV:  17    -0.523210202539E+03    0.50466E-02   -0.25176E-02 19784   0.128E+00    0.463E+00
DAV:  18    -0.523209920680E+03    0.28186E-03   -0.11304E-02 21624   0.520E-01    0.556E-01
DAV:  19    -0.523209912190E+03    0.84897E-05   -0.89528E-04 21800   0.163E-01    0.907E-01
DAV:  20    -0.523209920837E+03   -0.86470E-05   -0.49255E-04 20720   0.107E-01    0.647E-01
DAV:  21    -0.523209947239E+03   -0.26402E-04   -0.99947E-05 14096   0.439E-02    0.436E-01
DAV:  22    -0.523209951766E+03   -0.45266E-05   -0.55253E-05 13736   0.607E-02
   1 F= -.52320995E+03 E0= -.52320995E+03  d E =-.279693E-40  mag=    14.0000

S10, as DFT relaxed it:
P21; a 8.077, b 8.388, c 8.133, α 90.0, β 106.8, γ 90.0
K 2a 0.376 0.574 0.375
Gd 2a 0.881 0.589 0.875
Al 2a 0.503 0.241 0.239
Al 2a 0.759 0.742 0.497
Al 2a 0.009 0.244 0.744
Al 2a 0.256 0.745 0.989
Al 2a 0.878 0.406 0.376
Al 2a 0.628 0.914 0.128
Al 2a 0.375 0.077 0.873
Al 2a 0.126 0.576 0.620
O 2a 0.361 0.244 0.026
O 2a 0.373 0.924 0.051
O 2a 0.872 0.241 0.534
O 2a 0.881 0.565 0.545
O 2a 0.635 0.072 0.291
O 2a 0.128 0.066 0.804
O 2a 0.120 0.427 0.797
O 2a 0.634 0.411 0.283
O 2a 0.660 0.723 0.661
O 2a 0.094 0.749 0.093
O 2a 0.371 0.244 0.717
O 2a 0.106 0.737 0.779
O 2a 0.119 0.416 0.461
O 2a 0.615 0.074 0.959
K has 9 O at 2.72–3.09 Å; Gd has 8 O at 2.38–2.69 Å; Al has 4 or 6 O at 1.74–1.97 Å.

The relaxation of S10 on the coarser k-mesh, printed by the script:
step   energy/eV  volume/Å³  force/(eV/Å)  pressure/GPa  cycles
   1  -522.98484    525.458         0.072         0.783      22
   2  -522.99219     527.52        0.0052         0.019      17

VASP's OSZICAR for S10, on the final 3×3×3 k-mesh:
       N       E                     dE             d eps       ncg     rms          rms(c)
DAV:   1     0.466132496808E+04    0.46613E+04   -0.12144E+05  7680   0.184E+03
DAV:   2     0.349422723631E+03   -0.43119E+04   -0.39437E+04 10072   0.848E+02
DAV:   3    -0.557466460256E+03   -0.90689E+03   -0.86137E+03 11032   0.341E+02
DAV:   4    -0.639000832774E+03   -0.81534E+02   -0.79926E+02 12440   0.114E+02
DAV:   5    -0.643179313236E+03   -0.41785E+01   -0.41300E+01 13216   0.292E+01
DAV:   6    -0.643427799304E+03   -0.24849E+00   -0.24734E+00 12984   0.648E+00    0.788E+01
DAV:   7    -0.533768130519E+03    0.10966E+03   -0.44007E+01 11792   0.229E+01    0.526E+01
DAV:   8    -0.524440994653E+03    0.93271E+01   -0.28193E+01 12920   0.246E+01    0.375E+01
DAV:   9    -0.522644287870E+03    0.17967E+01   -0.14665E+01 12808   0.288E+01    0.628E+01
DAV:  10    -0.523172965824E+03   -0.52868E+00   -0.22919E+00 11488   0.689E+00    0.110E+02
DAV:  11    -0.522990403006E+03    0.18256E+00   -0.16075E+00 13024   0.843E+00    0.842E+01
DAV:  12    -0.523055159892E+03   -0.64757E-01   -0.10632E+00 11808   0.583E+00    0.513E+01
DAV:  13    -0.523070024547E+03   -0.14865E-01   -0.24666E-01 11928   0.256E+00    0.503E+01
DAV:  14    -0.523031930182E+03    0.38094E-01   -0.79160E-02 14296   0.180E+00    0.445E+01
DAV:  15    -0.523014589491E+03    0.17341E-01   -0.38957E-02 13072   0.140E+00    0.337E+01
DAV:  16    -0.523001987780E+03    0.12602E-01   -0.27703E-02 13264   0.144E+00    0.203E+01
DAV:  17    -0.522996506609E+03    0.54812E-02   -0.28471E-02 12768   0.138E+00    0.334E+00
DAV:  18    -0.522996850167E+03   -0.34356E-03   -0.95049E-03 12744   0.392E-01    0.731E-01
DAV:  19    -0.522997020412E+03   -0.17025E-03   -0.11066E-03 13200   0.260E-01    0.232E+00
DAV:  20    -0.522997066693E+03   -0.46281E-04   -0.62940E-04 13568   0.119E-01    0.111E+00
DAV:  21    -0.522997083405E+03   -0.16713E-04   -0.15389E-04 10992   0.969E-02    0.132E-01
DAV:  22    -0.522997087454E+03   -0.40482E-05   -0.68455E-05  7576   0.409E-02
   1 F= -.52299709E+03 E0= -.52299709E+03  d E =-.414278E-31  mag=    14.0000

S14, as DFT relaxed it:
P1; a 4.831, b 6.506, c 8.386, α 90.1, β 90.0, γ 90.1
K 0.250 0.998 0.916
Gd 0.743 0.997 0.435
Al 0.754 0.734 0.755
Al 0.249 0.735 0.256
Al 0.746 0.262 0.754
Al 0.253 0.263 0.256
Al 0.250 0.498 0.590
Al 0.750 0.499 0.086
Al 0.250 0.498 0.922
Al 0.751 0.499 0.420
O 0.409 0.651 0.755
O 0.423 0.656 0.085
O 0.434 0.662 0.430
O 0.575 0.333 0.929
O 0.609 0.325 0.259
O 0.578 0.328 0.572
O 0.926 0.664 0.930
O 0.923 0.669 0.573
O 0.077 0.341 0.085
O 0.068 0.337 0.429
O 0.259 0.999 0.296
O 0.747 0.998 0.712
O 0.091 0.344 0.754
O 0.893 0.676 0.260
K has 9 O at 2.68–3.18 Å; Gd has 9 O at 2.32–2.76 Å; Al has 4 or 6 O at 1.74–1.98 Å.

The relaxation of S14 on the coarser k-mesh, printed by the script:
step   energy/eV  volume/Å³  force/(eV/Å)  pressure/GPa  cycles
   1   -261.4288    262.616        0.0757         0.757      21
   2  -261.43228    263.587        0.0054         0.015      14

VASP's OSZICAR for S14, on the final 5×4×3 k-mesh:
       N       E                     dE             d eps       ncg     rms          rms(c)
DAV:   1     0.218165796324E+04    0.21817E+04   -0.62481E+04 12184   0.179E+03
DAV:   2     0.124021229472E+03   -0.20576E+04   -0.18700E+04 16568   0.809E+02
DAV:   3    -0.287588716941E+03   -0.41161E+03   -0.39184E+03 17516   0.318E+02
DAV:   4    -0.320306824198E+03   -0.32718E+02   -0.32108E+02 19848   0.102E+02
DAV:   5    -0.321750754385E+03   -0.14439E+01   -0.14301E+01 20096   0.244E+01
DAV:   6    -0.321834051903E+03   -0.83298E-01   -0.83055E-01 22376   0.512E+00    0.564E+01
DAV:   7    -0.266954831107E+03    0.54879E+02   -0.21971E+01 18256   0.224E+01    0.377E+01
DAV:   8    -0.262425582034E+03    0.45292E+01   -0.12624E+01 21032   0.227E+01    0.293E+01
DAV:   9    -0.261337183227E+03    0.10884E+01   -0.67609E+00 20744   0.277E+01    0.435E+01
DAV:  10    -0.261624158536E+03   -0.28698E+00   -0.97587E-01 17744   0.627E+00    0.812E+01
DAV:  11    -0.261440564416E+03    0.18359E+00   -0.12321E+00 20832   0.108E+01    0.472E+01
DAV:  12    -0.261480889693E+03   -0.40325E-01   -0.57558E-01 18672   0.531E+00    0.283E+01
DAV:  13    -0.261466938761E+03    0.13951E-01   -0.11953E-01 20064   0.263E+00    0.280E+01
DAV:  14    -0.261451647164E+03    0.15292E-01   -0.41183E-02 20960   0.157E+00    0.218E+01
DAV:  15    -0.261440142988E+03    0.11504E-01   -0.28836E-02 20664   0.169E+00    0.146E+01
DAV:  16    -0.261437228089E+03    0.29149E-02   -0.10281E-02 20624   0.131E+00    0.368E+00
DAV:  17    -0.261436317360E+03    0.91073E-03   -0.10329E-02 20984   0.772E-01    0.418E-01
DAV:  18    -0.261436289490E+03    0.27871E-04   -0.91477E-04 21080   0.245E-01    0.549E-01
DAV:  19    -0.261436321095E+03   -0.31605E-04   -0.54077E-04 20432   0.146E-01    0.257E-01
DAV:  20    -0.261436329801E+03   -0.87062E-05   -0.85230E-05 21112   0.101E-01    0.139E-01
DAV:  21    -0.261436333099E+03   -0.32979E-05   -0.26490E-05 13936   0.284E-02
   1 F= -.26143633E+03 E0= -.26143633E+03  d E =-.214641E-19  mag=     7.0000

S20, as DFT relaxed it:
Fmm2; a 5.414, b 15.532, c 10.976, α 90.0, β 90.0, γ 90.0
K 4a 0.000 0.000 0.633
Gd 4a 0.500 0.000 0.848
Al 8c 0.500 0.313 0.501
Al 8b 0.750 0.250 0.752
Al 8c 0.000 0.385 0.627
Al 8c 0.500 0.386 0.869
O 8c 0.000 0.242 0.871
O 8c 0.500 0.243 0.631
O 16e 0.757 0.370 0.753
O 16e 0.259 0.382 0.998
O 4a 0.500 0.000 0.652
O 4a 0.000 0.000 0.860
K has 11 O at 2.49–2.79 Å; Gd has 1 O at 2.15 Å; Al has 4 or 6 O at 1.76–2.00 Å.

The relaxation of S20 on the coarser k-mesh, printed by the script:
step   energy/eV  volume/Å³  force/(eV/Å)  pressure/GPa  cycles
   1  -261.59741    229.771         0.074          0.93      24
   2  -261.60181    230.756        0.0103         0.091      15

VASP's OSZICAR for S20, on the final 5×4×3 k-mesh:
       N       E                     dE             d eps       ncg     rms          rms(c)
DAV:   1     0.226385653011E+04    0.22639E+04   -0.63198E+04 11866   0.189E+03
DAV:   2     0.133959691441E+03   -0.21299E+04   -0.19462E+04 15824   0.857E+02
DAV:   3    -0.283333637270E+03   -0.41729E+03   -0.39264E+03 16984   0.328E+02
DAV:   4    -0.317803394399E+03   -0.34470E+02   -0.33803E+02 18552   0.104E+02
DAV:   5    -0.319498811892E+03   -0.16954E+01   -0.16828E+01 19816   0.272E+01
DAV:   6    -0.319587049235E+03   -0.88237E-01   -0.88026E-01 21512   0.527E+00    0.608E+01
DAV:   7    -0.266222207461E+03    0.53365E+02   -0.20311E+01 18472   0.243E+01    0.400E+01
DAV:   8    -0.262087499898E+03    0.41347E+01   -0.13632E+01 20000   0.278E+01    0.404E+01
DAV:   9    -0.261876766759E+03    0.21073E+00   -0.24009E+00 20640   0.104E+01    0.572E+01
DAV:  10    -0.261571907944E+03    0.30486E+00   -0.12740E+00 21208   0.130E+01    0.868E+01
DAV:  11    -0.261557070906E+03    0.14837E-01   -0.15593E+00 17712   0.564E+00    0.211E+01
DAV:  12    -0.261578597666E+03   -0.21527E-01   -0.43460E-01 18440   0.102E+01    0.314E+01
DAV:  13    -0.261603532841E+03   -0.24935E-01   -0.14360E-01 19176   0.300E+00    0.303E+01
DAV:  14    -0.261600263490E+03    0.32694E-02   -0.19529E-02 21368   0.145E+00    0.230E+01
DAV:  15    -0.261600719983E+03   -0.45649E-03   -0.57962E-03 20800   0.943E-01    0.126E+01
DAV:  16    -0.261604879592E+03   -0.41596E-02   -0.20151E-02 19760   0.220E+00    0.129E+01
DAV:  17    -0.261604781099E+03    0.98493E-04   -0.71224E-03 19512   0.950E-01    0.686E+00
DAV:  18    -0.261604571346E+03    0.20975E-03   -0.11844E-03 21648   0.425E-01    0.306E+00
DAV:  19    -0.261604546251E+03    0.25095E-04   -0.49687E-04 20504   0.254E-01    0.698E-01
DAV:  20    -0.261604567394E+03   -0.21143E-04   -0.27145E-04 21480   0.187E-01    0.121E+00
DAV:  21    -0.261604577380E+03   -0.99862E-05   -0.83036E-05 17168   0.872E-02    0.726E-01
DAV:  22    -0.261604579628E+03   -0.22479E-05   -0.10953E-05 11952   0.607E-02
   1 F= -.26160458E+03 E0= -.26160458E+03  d E =-.922160E-31  mag=     7.0000

S21, as DFT relaxed it:
Cm; a 5.258, b 9.121, c 12.094, α 90.0, β 93.9, γ 90.0
K 2a 0.534 0.000 0.016
Gd 2a 0.992 0.000 0.489
Al 4b 0.872 0.176 0.864
Al 4b 0.472 0.170 0.333
Al 4b 0.111 0.186 0.103
Al 4b 0.514 0.169 0.649
O 4b 0.823 0.182 0.603
O 2a 0.373 0.000 0.610
O 4b 0.425 0.200 0.190
O 2a 0.064 0.000 0.106
O 4b 0.821 0.236 0.999
O 4b 0.668 0.316 0.387
O 2a 0.612 0.000 0.373
O 2a 0.975 0.000 0.854
O 4b 0.561 0.195 0.795
K has 9 O at 2.64–3.13 Å; Gd has 6 O at 2.32–2.40 Å; Al has 4 or 5 O at 1.70–1.96 Å.

The relaxation of S21 on the coarser k-mesh, printed by the script:
step   energy/eV  volume/Å³  force/(eV/Å)  pressure/GPa  cycles
   1  -261.16208    289.385         0.126         0.546      24
   2  -261.16834    288.998        0.0429        -0.007      15
   3  -261.16962    289.322        0.0115         -0.06      13

VASP's OSZICAR for S21, on the final 5×5×2 k-mesh:
       N       E                     dE             d eps       ncg     rms          rms(c)
DAV:   1     0.212127063816E+04    0.21213E+04   -0.62207E+04  7072   0.174E+03
DAV:   2     0.115731564155E+03   -0.20055E+04   -0.18149E+04  9680   0.776E+02
DAV:   3    -0.292409261747E+03   -0.40814E+03   -0.39188E+03 10312   0.312E+02
DAV:   4    -0.323680462995E+03   -0.31271E+02   -0.30620E+02 11752   0.102E+02
DAV:   5    -0.324907894864E+03   -0.12274E+01   -0.12075E+01 11568   0.221E+01
DAV:   6    -0.324995829059E+03   -0.87934E-01   -0.87439E-01 13152   0.502E+00    0.616E+01
DAV:   7    -0.266015189464E+03    0.58981E+02   -0.41028E+01 10504   0.286E+01    0.475E+01
DAV:   8    -0.262780408365E+03    0.32348E+01   -0.10666E+01 11712   0.226E+01    0.673E+01
DAV:   9    -0.263882802312E+03   -0.11024E+01   -0.84685E-01 11144   0.525E+00    0.869E+01
DAV:  10    -0.261161563084E+03    0.27212E+01   -0.16847E+01 11472   0.285E+01    0.526E+01
DAV:  11    -0.261328164947E+03   -0.16660E+00   -0.13025E+00 11672   0.939E+00    0.421E+01
DAV:  12    -0.261288141110E+03    0.40024E-01   -0.24993E-01 11304   0.425E+00    0.284E+01
DAV:  13    -0.261230337260E+03    0.57804E-01   -0.12000E-01 12080   0.301E+00    0.226E+01
DAV:  14    -0.261217852035E+03    0.12485E-01   -0.22987E-02 12456   0.100E+00    0.194E+01
DAV:  15    -0.261192509833E+03    0.25342E-01   -0.10655E-02 11344   0.146E+00    0.110E+01
DAV:  16    -0.261177829676E+03    0.14680E-01   -0.24183E-02 10760   0.134E+00    0.450E+00
DAV:  17    -0.261174738110E+03    0.30916E-02   -0.20306E-02 12448   0.106E+00    0.157E+00
DAV:  18    -0.261174371278E+03    0.36683E-03   -0.54538E-03 11544   0.432E-01    0.688E-01
DAV:  19    -0.261173440997E+03    0.93028E-03   -0.86641E-04 11616   0.285E-01    0.548E-01
DAV:  20    -0.261173196723E+03    0.24427E-03   -0.12994E-03 11136   0.322E-01    0.646E-01
DAV:  21    -0.261173210962E+03   -0.14239E-04   -0.63886E-04 12232   0.141E-01    0.319E-01
DAV:  22    -0.261173175719E+03    0.35243E-04   -0.45295E-05 10520   0.797E-02    0.457E-01
DAV:  23    -0.261173170571E+03    0.51480E-05   -0.10456E-04 12544   0.126E-01    0.159E-01
DAV:  24    -0.261173173526E+03   -0.29553E-05   -0.39720E-05  8880   0.506E-02
   1 F= -.26117317E+03 E0= -.26117317E+03  d E =-.397070E-14  mag=     7.0000

S209, as DFT relaxed it:
P21; a 8.809, b 5.125, c 10.640, α 90.0, β 107.6, γ 90.0
K 2a 0.001 0.985 0.599
Gd 2a 0.000 0.473 0.885
Al 2a 0.615 0.426 0.333
Al 2a 0.384 0.425 0.524
Al 2a 0.227 0.487 0.208
Al 2a 0.779 0.493 0.591
Al 2a 0.384 0.921 0.169
Al 2a 0.779 0.996 0.298
Al 2a 0.385 0.420 0.024
Al 2a 0.774 0.489 0.095
O 2a 0.000 0.510 0.128
O 2a 0.449 0.558 0.196
O 2a 0.540 0.564 0.469
O 2a 0.254 0.321 0.356
O 2a 0.244 0.827 0.263
O 2a 0.754 0.729 0.402
O 2a 0.755 0.228 0.473
O 2a 0.539 0.062 0.299
O 2a 0.231 0.717 0.019
O 2a 0.231 0.217 0.094
O 2a 0.001 0.498 0.667
O 2a 0.549 0.554 0.972
O 2a 0.247 0.329 0.860
O 2a 0.258 0.823 0.772
K has 10 O at 2.50–2.91 Å; Gd has 8 O at 2.33–2.76 Å; Al has 5 or 6 O at 1.75–2.14 Å.

The relaxation of S209 on the coarser k-mesh, printed by the script:
step   energy/eV  volume/Å³  force/(eV/Å)  pressure/GPa  cycles
   1  -521.77864    455.985        0.1199         0.963      25
   2  -521.79007    457.882        0.0118         0.071      16

VASP's OSZICAR for S209, on the final 5×3×3 k-mesh:
       N       E                     dE             d eps       ncg     rms          rms(c)
DAV:   1     0.488552421764E+04    0.48855E+04   -0.12196E+05 11520   0.193E+03
DAV:   2     0.385003145277E+03   -0.45005E+04   -0.41490E+04 14872   0.893E+02
DAV:   3    -0.541783868805E+03   -0.92679E+03   -0.86114E+03 16464   0.352E+02
DAV:   4    -0.633578166199E+03   -0.91794E+02   -0.89651E+02 18064   0.118E+02
DAV:   5    -0.638751796866E+03   -0.51736E+01   -0.51202E+01 20064   0.334E+01
DAV:   6    -0.639002991493E+03   -0.25119E+00   -0.24992E+00 19424   0.696E+00    0.908E+01
DAV:   7    -0.531510927214E+03    0.10749E+03   -0.42795E+01 18208   0.257E+01    0.578E+01
DAV:   8    -0.523127623551E+03    0.83833E+01   -0.31210E+01 19520   0.279E+01    0.545E+01
DAV:   9    -0.522633968488E+03    0.49366E+00   -0.61734E+00 20280   0.139E+01    0.846E+01
DAV:  10    -0.522497293202E+03    0.13668E+00   -0.12515E+00 20520   0.860E+00    0.136E+02
DAV:  11    -0.521954119179E+03    0.54317E+00   -0.22241E+00 18648   0.776E+00    0.576E+01
DAV:  12    -0.521757158802E+03    0.19696E+00   -0.12844E+00 18024   0.117E+01    0.302E+01
DAV:  13    -0.521806938143E+03   -0.49779E-01   -0.65061E-01 18384   0.445E+00    0.358E+01
DAV:  14    -0.521800471992E+03    0.64662E-02   -0.68746E-02 20208   0.240E+00    0.217E+01
DAV:  15    -0.521796940090E+03    0.35319E-02   -0.44907E-02 19360   0.120E+00    0.107E+01
DAV:  16    -0.521796194289E+03    0.74580E-03   -0.15562E-02 21104   0.745E-01    0.100E+00
DAV:  17    -0.521794198125E+03    0.19962E-02   -0.50039E-03 20392   0.623E-01    0.220E+00
DAV:  18    -0.521793983346E+03    0.21478E-03   -0.88835E-03 20376   0.453E-01    0.286E+00
DAV:  19    -0.521794037259E+03   -0.53913E-04   -0.22996E-03 18224   0.220E-01    0.199E+00
DAV:  20    -0.521793959798E+03    0.77461E-04   -0.38401E-04 20856   0.160E-01    0.984E-01
DAV:  21    -0.521793945263E+03    0.14535E-04   -0.24458E-04 19480   0.730E-02    0.230E-01
DAV:  22    -0.521793943581E+03    0.16821E-05   -0.41967E-05 11488   0.341E-02
   1 F= -.52179394E+03 E0= -.52179394E+03  d E =-.185515E-43  mag=    14.0000

Al2O3, as DFT relaxed it:
R-3c; a 4.750, b 4.750, c 12.962, α 90.0, β 90.0, γ 120.0
Al 12c 0.667 0.333 0.481
O 18e 0.694 0.000 0.250
Al has 6 O at 1.85–1.96 Å.

The relaxation of Al2O3 on the coarser k-mesh, printed by the script:
step  energy/eV  volume/Å³  force/(eV/Å)  pressure/GPa  cycles
   1  -95.09897     85.139        0.0193        -2.192       9
   2  -95.10405     84.405        0.0027         0.053      11

VASP's OSZICAR for Al2O3, on the final 6×6×5 k-mesh:
       N       E                     dE             d eps       ncg     rms          rms(c)
DAV:   1    -0.951247590283E+02   -0.95125E+02   -0.14005E+00  5808   0.100E+01    0.204E+00
DAV:   2    -0.951063891540E+02    0.18370E-01   -0.93518E-02  7480   0.313E+00    0.209E+00
DAV:   3    -0.951045812356E+02    0.18079E-02   -0.14367E-02  7432   0.846E-01    0.112E+00
DAV:   4    -0.951053609926E+02   -0.77976E-03   -0.23137E-03  7168   0.654E-01    0.397E-01
DAV:   5    -0.951053893801E+02   -0.28387E-04   -0.86009E-04  7304   0.222E-01    0.288E-02
DAV:   6    -0.951053869634E+02    0.24166E-05   -0.63344E-05  7064   0.652E-02    0.154E-02
DAV:   7    -0.951054035488E+02   -0.16585E-04   -0.38110E-06  4368   0.321E-02    0.755E-03
DAV:   8    -0.951053987985E+02    0.47503E-05   -0.28282E-06  3520   0.109E-02    0.133E-03
DAV:   9    -0.951053988914E+02   -0.92918E-07   -0.26636E-07  3520   0.839E-03
   1 F= -.95105399E+02 E0= -.95105399E+02  d E =-.128603E-16

KGdAl4O8, as DFT relaxed it:
Imm2; a 8.089, b 8.911, c 5.013, α 90.0, β 90.0, γ 90.0
K 2a 0.000 0.000 0.011
Gd 2b 0.000 0.500 0.580
Al 8e 0.204 0.328 0.040
O 8e 0.805 0.326 0.391
O 4c 0.272 0.500 0.915
O 4d 0.000 0.679 0.919
K has 8 O at 2.74–2.98 Å; Gd has 8 O at 2.33–2.77 Å; Al has 4 O at 1.74–1.76 Å.

The relaxation of KGdAl4O8 on the coarser k-mesh, printed by the script:
step   energy/eV  volume/Å³  force/(eV/Å)  pressure/GPa  cycles
   1  -167.42637    180.868        0.1094         0.386      25
   2  -167.42962    180.663        0.0128         0.007      13

VASP's OSZICAR for KGdAl4O8, on the final 6×4×4 k-mesh:
       N       E                     dE             d eps       ncg     rms          rms(c)
DAV:   1     0.138255775110E+04    0.13826E+04   -0.39819E+04  8352   0.182E+03
DAV:   2     0.107567190803E+03   -0.12750E+04   -0.11475E+04 11072   0.756E+02
DAV:   3    -0.181526531488E+03   -0.28909E+03   -0.27565E+03 11976   0.308E+02
DAV:   4    -0.204408634382E+03   -0.22882E+02   -0.22469E+02 13336   0.108E+02
DAV:   5    -0.205435142211E+03   -0.10265E+01   -0.10145E+01 13872   0.252E+01
DAV:   6    -0.205499808935E+03   -0.64667E-01   -0.64448E-01 15416   0.545E+00    0.597E+01
DAV:   7    -0.170091667886E+03    0.35408E+02   -0.18418E+01 12472   0.286E+01    0.390E+01
DAV:   8    -0.167508040044E+03    0.25836E+01   -0.10307E+01 14416   0.264E+01    0.424E+01
DAV:   9    -0.167566675144E+03   -0.58635E-01   -0.11315E+00 14384   0.856E+00    0.639E+01
DAV:  10    -0.167307436437E+03    0.25924E+00   -0.12763E+00 13904   0.178E+01    0.818E+01
DAV:  11    -0.167383761683E+03   -0.76325E-01   -0.21300E-01 12328   0.286E+00    0.110E+02
DAV:  12    -0.167368850411E+03    0.14911E-01   -0.30388E-02 14120   0.224E+00    0.786E+01
DAV:  13    -0.167361970604E+03    0.68798E-02   -0.45949E-01 11416   0.139E+01    0.100E+02
DAV:  14    -0.167407457417E+03   -0.45487E-01   -0.13393E-01 12920   0.340E+00    0.930E+01
DAV:  15    -0.167416185165E+03   -0.87277E-02   -0.38632E-02 13120   0.351E+00    0.388E+01
DAV:  16    -0.167425075916E+03   -0.88908E-02   -0.28684E-02 13632   0.263E+00    0.766E+00
DAV:  17    -0.167428016538E+03   -0.29406E-02   -0.54232E-03 12944   0.788E-01    0.106E+01
DAV:  18    -0.167429152270E+03   -0.11357E-02   -0.26993E-03 11512   0.100E+00    0.390E+00
DAV:  19    -0.167429714820E+03   -0.56255E-03   -0.21149E-03 12696   0.965E-01    0.587E+00
DAV:  20    -0.167429721484E+03   -0.66644E-05   -0.69891E-04 13704   0.593E-01    0.151E+00
DAV:  21    -0.167429777309E+03   -0.55825E-04   -0.21542E-04 14560   0.150E-01    0.530E-01
DAV:  22    -0.167429791334E+03   -0.14025E-04   -0.39497E-05 11192   0.981E-02    0.169E-01
DAV:  23    -0.167429797638E+03   -0.63043E-05   -0.19645E-05  9784   0.525E-02    0.987E-02
DAV:  24    -0.167429807003E+03   -0.93644E-05   -0.44724E-06  7968   0.495E-02    0.342E-01
DAV:  25    -0.167429804484E+03    0.25191E-05   -0.24864E-06  5976   0.397E-02
   1 F= -.16742980E+03 E0= -.16742980E+03  d E =-.289934E-12  mag=     7.0000
